# Searches of neighbouring compositions: NaB4SbF16

DFT here is VASP in r²SCAN+rVV10. “The potential” is a learned interatomic potential.

BSbF6, as DFT relaxed it:
P21/c; a 7.654, b 6.147, c 8.384, α 90.0, β 96.3, γ 90.0
B 4e 0.365 0.216 0.555
Sb 4e 0.185 0.799 0.293
F 4e 0.028 0.486 0.263
F 4e 0.532 0.272 0.516
F 4e 0.091 0.772 0.499
F 4e 0.379 0.072 0.682
F 4e 0.268 0.399 0.585
F 4e 0.273 0.114 0.413
B has 4 F at 1.38–1.46 Å; Sb has 4 F at 1.95–2.27 Å.

The relaxation of BSbF6 on the coarser k-mesh, printed by the script:
step   energy/eV  volume/Å³  force/(eV/Å)  pressure/GPa  cycles
   1  -286.57501    410.446        0.7158         1.513      10
   2  -286.59998    402.288        0.7355         1.994      13
   3  -286.68859    397.299        0.2315         0.355      14
   4  -286.70851    394.683        0.0895         0.224      12
   5  -286.71339    392.919        0.1413        -0.559      14
   6  -286.71983    392.577        0.0511        -0.175      13
   7  -286.72031    392.098        0.0099         0.014      12

VASP's OSZICAR for BSbF6, on the final 4×3×3 k-mesh:
       N       E                     dE             d eps       ncg     rms          rms(c)
DAV:   1    -0.286779831476E+03   -0.28678E+03   -0.60918E+00  9032   0.277E+01    0.239E+00
DAV:   2    -0.286713699122E+03    0.66132E-01   -0.66949E-01  9384   0.111E+01    0.109E+00
DAV:   3    -0.286713249500E+03    0.44962E-03   -0.15452E-01  9480   0.424E+00    0.659E-01
DAV:   4    -0.286713962323E+03   -0.71282E-03   -0.13951E-02  9408   0.140E+00    0.469E-01
DAV:   5    -0.286714290968E+03   -0.32864E-03   -0.42336E-03  9480   0.103E+00    0.151E-01
DAV:   6    -0.286713847692E+03    0.44328E-03   -0.18795E-03  9232   0.694E-01    0.468E-02
DAV:   7    -0.286713822407E+03    0.25285E-04   -0.23710E-04  8960   0.103E-01    0.304E-02
DAV:   8    -0.286713796686E+03    0.25721E-04   -0.14964E-05  4248   0.683E-02    0.159E-02
DAV:   9    -0.286713768713E+03    0.27973E-04   -0.11203E-05  3912   0.781E-02    0.429E-03
DAV:  10    -0.286713768748E+03   -0.35496E-07   -0.67553E-06  3720   0.495E-02
   1 F= -.28671377E+03 E0= -.28671377E+03  d E =-.154794E-23

BSb2F9, as DFT relaxed it:
C2/c; a 13.150, b 4.633, c 11.700, α 90.0, β 112.0, γ 90.0
B 4e 0.000 0.685 0.250
Sb 8f 0.856 0.292 0.405
F 8f 0.768 0.019 0.200
F 8f 0.908 0.650 0.494
F 4c 0.250 0.750 0.500
F 8f 0.966 0.855 0.145
F 8f 0.913 0.503 0.250
B has 4 F at 1.38–1.42 Å; Sb has 3 F at 1.95–2.10 Å.

The relaxation of BSb2F9 on the coarser k-mesh, printed by the script:
step   energy/eV  volume/Å³  force/(eV/Å)  pressure/GPa  cycles
   1  -230.79978    340.498        0.7475         1.666      15
   2  -230.81279     333.73        0.7572         2.093      13
   3  -230.88113    332.077        0.0897         0.058      16
   4   -230.8831    329.234        0.0499         0.106      13
   5  -230.88742    330.511        0.0061        -0.012      12

VASP's OSZICAR for BSb2F9, on the final 5×4×2 k-mesh:
       N       E                     dE             d eps       ncg     rms          rms(c)
DAV:   1    -0.230923390985E+03   -0.23092E+03   -0.48023E+00 10040   0.281E+01    0.213E+00
DAV:   2    -0.230884166337E+03    0.39225E-01   -0.61638E-01 10824   0.119E+01    0.995E-01
DAV:   3    -0.230886985957E+03   -0.28196E-02   -0.14102E-01 11000   0.421E+00    0.700E-01
DAV:   4    -0.230887691435E+03   -0.70548E-03   -0.11030E-02 10832   0.141E+00    0.602E-01
DAV:   5    -0.230888591292E+03   -0.89986E-03   -0.40007E-03 10520   0.107E+00    0.192E-01
DAV:   6    -0.230887804987E+03    0.78631E-03   -0.34928E-03 10816   0.111E+00    0.432E-02
DAV:   7    -0.230887838774E+03   -0.33787E-04   -0.40292E-04 10520   0.136E-01    0.490E-02
DAV:   8    -0.230887832728E+03    0.60465E-05   -0.59293E-06  4680   0.710E-02
   1 F= -.23088783E+03 E0= -.23088783E+03  d E =-.231055E-15

NaB2F7, as DFT relaxed it:
C2/c; a 6.782, b 7.954, c 9.348, α 90.0, β 102.6, γ 90.0
Na 4a 0.000 0.000 0.000
B 8f 0.672 0.878 0.193
F 8f 0.589 0.734 0.127
F 8f 0.275 0.010 0.901
F 8f 0.819 0.151 0.816
F 4e 0.500 0.968 0.250
Na has 6 F at 2.21–2.25 Å; B has 4 F at 1.36–1.56 Å.

The relaxation of NaB2F7 on the coarser k-mesh, printed by the script:
step   energy/eV  volume/Å³  force/(eV/Å)  pressure/GPa  cycles
   1  -137.37218    258.114        0.3056         0.812      10
   2  -137.38228    252.985        0.3103         1.244      12
   3  -137.40611    250.162        0.0268         0.084      11
   4  -137.40746     249.15        0.0362          0.01      11
   5  -137.40924    248.355        0.0288         0.035      11
   6  -137.41089    246.619        0.0255        -0.046      12
   7  -137.41139    245.997        0.0106         0.075      11

VASP's OSZICAR for NaB2F7, on the final 5×5×3 k-mesh:
       N       E                     dE             d eps       ncg     rms          rms(c)
DAV:   1    -0.137431738419E+03   -0.13743E+03   -0.34528E+00  5312   0.199E+01    0.136E+00
DAV:   2    -0.137409584082E+03    0.22154E-01   -0.14902E-01  6488   0.406E+00    0.716E-01
DAV:   3    -0.137408687458E+03    0.89662E-03   -0.39953E-02  6376   0.122E+00    0.268E-01
DAV:   4    -0.137408794866E+03   -0.10741E-03   -0.23526E-03  6648   0.583E-01    0.125E-01
DAV:   5    -0.137408747230E+03    0.47637E-04   -0.62854E-04  6648   0.232E-01    0.303E-02
DAV:   6    -0.137408697637E+03    0.49592E-04   -0.66097E-05  6624   0.119E-01    0.134E-02
DAV:   7    -0.137408679411E+03    0.18226E-04   -0.13165E-05  4504   0.314E-02    0.445E-03
DAV:   8    -0.137408670872E+03    0.85391E-05   -0.24343E-06  3264   0.230E-02    0.299E-03
DAV:   9    -0.137408670102E+03    0.77051E-06   -0.14125E-06  3264   0.164E-02
   1 F= -.13740867E+03 E0= -.13740867E+03  d E =-.163598E-23

B2SbF9, as DFT relaxed it:
P-1; a 4.893, b 6.373, c 9.919, α 97.7, β 93.6, γ 108.7
B 2i 0.693 0.313 0.114
B 2i 0.843 0.737 0.559
Sb 2i 0.586 0.809 0.251
F 2i 0.544 0.090 0.133
F 2i 0.019 0.626 0.853
F 2i 0.246 0.479 0.419
F 2i 0.667 0.857 0.597
F 2i 0.135 0.852 0.624
F 2i 0.379 0.667 0.022
F 2i 0.130 0.261 0.588
F 2i 0.926 0.852 0.163
F 2i 0.432 0.550 0.799
B has 4 F at 1.34–1.47 Å; Sb has 3 F at 1.89–2.24 Å.

The relaxation of B2SbF9 on the coarser k-mesh, printed by the script:
step   energy/eV  volume/Å³  force/(eV/Å)  pressure/GPa  cycles
   1  -198.77004     294.02        0.6762         1.528       9
   2  -198.77958    288.177        0.6983         1.992      11
   3  -198.81024    289.544        0.1223        -0.457      12
   4  -198.81741     290.06        0.1524        -0.258      12
   5  -198.82498    289.281        0.0347         0.064      11
   6  -198.82502    287.876        0.0483         0.041      11
   7  -198.82578    288.536         0.011          0.07      13

VASP's OSZICAR for B2SbF9, on the final 5×4×3 k-mesh:
       N       E                     dE             d eps       ncg     rms          rms(c)
DAV:   1    -0.198904173539E+03   -0.19890E+03   -0.48139E+00 13380   0.240E+01    0.214E+00
DAV:   2    -0.198825226460E+03    0.78947E-01   -0.32335E-01 13692   0.765E+00    0.908E-01
DAV:   3    -0.198825882945E+03   -0.65648E-03   -0.85322E-02 13836   0.228E+00    0.531E-01
DAV:   4    -0.198826425774E+03   -0.54283E-03   -0.61988E-03 13876   0.101E+00    0.287E-01
DAV:   5    -0.198826325707E+03    0.10007E-03   -0.17391E-03 13444   0.497E-01    0.605E-02
DAV:   6    -0.198826258764E+03    0.66943E-04   -0.27785E-04 13212   0.202E-01    0.239E-02
DAV:   7    -0.198826233292E+03    0.25471E-04   -0.55163E-05  9420   0.587E-02    0.135E-02
DAV:   8    -0.198826223955E+03    0.93369E-05   -0.53200E-06  5852   0.479E-02    0.592E-03
DAV:   9    -0.198826222248E+03    0.17071E-05   -0.49626E-06  5556   0.469E-02
   1 F= -.19882622E+03 E0= -.19882622E+03  d E =-.264574E-20

NaB3F10, as DFT relaxed it:
P21/c; a 7.793, b 10.860, c 8.626, α 90.0, β 110.7, γ 90.0
Na 4e 0.753 0.885 0.752
B 4e 0.879 0.905 0.187
B 4e 0.253 0.747 0.482
B 4e 0.596 0.612 0.813
F 4e 0.559 0.782 0.218
F 4e 0.014 0.509 0.727
F 4e 0.318 0.690 0.381
F 4e 0.783 0.605 0.521
F 4e 0.158 0.816 0.056
F 4e 0.934 0.707 0.763
F 4e 0.742 0.957 0.264
F 4e 0.280 0.865 0.508
F 4e 0.676 0.635 0.978
F 4e 0.549 0.033 0.728
Na has 6 F at 2.22–2.37 Å; B has 3 or 4 F at 1.31–1.55 Å.

The relaxation of NaB3F10 on the coarser k-mesh, printed by the script:
step   energy/eV  volume/Å³  force/(eV/Å)  pressure/GPa  cycles
   1  -385.92016    703.657        0.3209         0.614       8
   2  -385.95558    689.677        0.3276         1.032      11
   3  -386.00857    681.266        0.0349         0.019      10
   4  -386.00197    681.943        0.1028        -0.171      11
   5   -386.0149    682.681        0.0181        -0.019      10

VASP's OSZICAR for NaB3F10, on the final 3×3×2 k-mesh:
       N       E                     dE             d eps       ncg     rms          rms(c)
DAV:   1    -0.386069134640E+03   -0.38607E+03   -0.86250E+00  6060   0.195E+01    0.214E+00
DAV:   2    -0.386016843272E+03    0.52291E-01   -0.39697E-01  7305   0.416E+00    0.114E+00
DAV:   3    -0.386018161182E+03   -0.13179E-02   -0.10840E-01  7350   0.140E+00    0.470E-01
DAV:   4    -0.386017642694E+03    0.51849E-03   -0.68972E-03  7425   0.664E-01    0.237E-01
DAV:   5    -0.386017835682E+03   -0.19299E-03   -0.28438E-03  7470   0.327E-01    0.643E-02
DAV:   6    -0.386017785067E+03    0.50615E-04   -0.22035E-04  7395   0.134E-01    0.307E-02
DAV:   7    -0.386017767337E+03    0.17730E-04   -0.11038E-04  6705   0.661E-02    0.110E-02
DAV:   8    -0.386017765017E+03    0.23205E-05   -0.16279E-05  3810   0.332E-02
   1 F= -.38601777E+03 E0= -.38601777E+03  d E =-.185662E-20

The lowest states of the two searches for NaB2F7, in the potential:
group  atoms  Å³/atom  meV/atom
C2/c      20    12.91       0.0
C2/c      20    12.88       0.0
P1        20    12.99       1.6
C2        10    13.14       1.7
C2        10    13.15       1.7
Cc        20    12.58       1.8
P1        60    13.61       2.1
P-1       40    13.62       2.1
P-1       20    13.78       2.1
P-1       20    13.31       2.2
P-1       20    13.31       2.2
P-1       20    13.93       2.2

The lowest of them:
C2/c; a 6.810, b 8.189, c 9.452, α 90.0, β 101.7, γ 90.0
Na 4a 0.000 0.000 0.000
B 8f 0.679 0.861 0.202
F 8f 0.608 0.719 0.137
F 8f 0.264 0.029 0.890
F 8f 0.818 0.160 0.827
F 4e 0.500 0.944 0.250
Na has 6 F at 2.25–2.27 Å; B has 4 F at 1.36–1.54 Å.

The lowest states of the two searches for BSbF6, in the potential:
group  atoms  Å³/atom  meV/atom
P21/c     32    12.83       0.0
P21/c     32    12.96       1.5
Pc        32    12.69       1.6
P21/c     32    13.18       2.2
P21/c     32    13.18       2.2
P21       16    13.03       2.2
P21       16    13.03       2.2
P21/c     32    13.20       2.8
P21/c     32    13.22       2.8
P21/m     16    13.17       2.8
Pna21     32    13.75       3.0
Pc        32    12.89       4.0

The lowest of them:
P21/c; a 8.016, b 6.032, c 8.571, α 90.0, β 97.9, γ 90.0
B 4e 0.361 0.715 0.059
Sb 4e 0.182 0.307 0.804
F 4e 0.016 0.996 0.763
F 4e 0.523 0.756 0.027
F 4e 0.095 0.279 0.000
F 4e 0.361 0.565 0.178
F 4e 0.279 0.908 0.086
F 4e 0.269 0.621 0.914
B has 4 F at 1.37–1.47 Å; Sb has 3 F at 1.91–2.19 Å.

The lowest states of the two searches for B2SbF9, in the potential:
group  atoms  Å³/atom  meV/atom
P-1       24    12.25       0.0
P-1       24    12.26       0.0
P21       48    13.39       1.6
P21       24    13.36       1.9
Pc        24    13.53       2.0
C2        24    12.15       2.4
P1        48    13.22       2.6
P1        24    13.21       2.7
P1        48    13.19       3.6
P1        24    12.30       3.7
P1        24    13.60       5.5
P1        24    13.66       5.9

The lowest of them:
P-1; a 4.942, b 6.383, c 10.011, α 97.5, β 94.4, γ 108.8
B 2i 0.690 0.314 0.113
B 2i 0.840 0.740 0.560
Sb 2i 0.591 0.804 0.252
F 2i 0.553 0.095 0.137
F 2i 0.023 0.617 0.854
F 2i 0.246 0.473 0.414
F 2i 0.666 0.860 0.594
F 2i 0.129 0.858 0.621
F 2i 0.389 0.674 0.022
F 2i 0.144 0.269 0.587
F 2i 0.927 0.852 0.169
F 2i 0.434 0.547 0.804
B has 4 F at 1.34–1.47 Å; Sb has 3 F at 1.87–2.20 Å.

The lowest states of the two searches for B3SbF12, in the potential:
group  atoms  Å³/atom  meV/atom
P21       32    13.65       0.0
P1        16    13.42       1.1
P1        16    13.42       1.1
P21       32    13.79       1.3
P1        64    13.24       2.0
P1        32    13.58       2.3
P1        32    13.38       2.8
P1        16    13.53       2.8
P1        32    13.86       3.3
P1        64    13.65       3.4
P1        64    13.42       3.5
P1        16    13.76       3.6

The lowest of them:
P1; a 6.602, b 8.124, c 8.243, α 89.9, β 90.0, γ 81.1
B 0.892 0.922 0.111
B 0.062 0.028 0.611
B 0.450 0.584 0.057
B 0.974 0.581 0.405
B 0.503 0.367 0.557
B 0.978 0.370 0.904
Sb 0.584 0.911 0.707
Sb 0.370 0.039 0.207
F 0.624 0.633 0.017
F 0.133 0.638 0.464
F 0.163 0.311 0.960
F 0.668 0.313 0.473
F 0.790 0.639 0.460
F 0.285 0.637 0.972
F 0.415 0.981 0.982
F 0.049 0.025 0.129
F 0.904 0.926 0.629
F 0.005 0.177 0.686
F 0.565 0.142 0.743
F 0.538 0.970 0.482
F 0.955 0.493 0.800
F 0.819 0.312 0.963
F 0.506 0.479 0.670
F 0.329 0.317 0.516
F 0.997 0.458 0.300
F 0.715 0.011 0.191
F 0.446 0.471 0.170
F 0.388 0.809 0.243
F 0.852 0.909 0.949
F 0.238 0.938 0.691
F 0.949 0.773 0.186
F 0.101 0.042 0.449
B has 3 or 4 F at 1.31–1.44 Å; Sb has 3 F at 1.88–2.23 Å.

The lowest states of the two searches for BSb2F9, in the potential:
group  atoms  Å³/atom  meV/atom
C2/c      24    14.19       0.0
Pmn21     24    14.40       0.4
P2/c      24    14.35       0.6
P-1       48    14.39       0.8
P-1       24    14.20       0.9
P-1       48    14.46       1.2
P-1       24    14.41       1.3
P1        24    14.30       1.3
P1        24    14.29       1.3
P1        48    14.44       1.4
P-1       48    14.40       2.1
Cc        24    14.69       2.3

The lowest of them:
C2/c; a 13.244, b 4.717, c 11.700, α 90.0, β 111.3, γ 90.0
B 4e 0.000 0.677 0.250
Sb 8f 0.855 0.293 0.405
F 8f 0.768 0.998 0.203
F 8f 0.903 0.644 0.489
F 4c 0.250 0.750 0.500
F 8f 0.965 0.843 0.146
F 8f 0.915 0.499 0.254
B has 4 F at 1.38–1.42 Å; Sb has 3 F at 1.91–2.08 Å.

The lowest states of the two searches for NaB3F10, in the potential:
group  atoms  Å³/atom  meV/atom
P21/c     56    12.56       0.0
P-1       56    12.52       0.1
P1        28    12.85       2.4
P1        28    12.66       3.0
Cc        28    12.44       3.8
Cc        28    12.45       3.8
P1        28    12.50       3.8
P21       28    13.58       4.6
P1        28    12.64       5.1
P-1       28    12.85       5.3
P-1       28    12.65       5.5
P-1       28    12.40       6.2

The lowest of them:
P21/c; a 7.917, b 10.928, c 8.664, α 90.0, β 110.2, γ 90.0
Na 4e 0.752 0.389 0.251
B 4e 0.879 0.403 0.687
B 4e 0.255 0.246 0.984
B 4e 0.600 0.111 0.311
F 4e 0.564 0.283 0.721
F 4e 0.012 0.012 0.228
F 4e 0.320 0.189 0.884
F 4e 0.789 0.106 0.023
F 4e 0.163 0.315 0.558
F 4e 0.931 0.208 0.262
F 4e 0.744 0.455 0.761
F 4e 0.280 0.364 0.007
F 4e 0.677 0.131 0.476
F 4e 0.541 0.533 0.230
Na has 6 F at 2.25–2.42 Å; B has 3 or 4 F at 1.31–1.53 Å.

The lowest states of the two searches for NaBSbF7, in the potential:
group  atoms  Å³/atom  meV/atom
Pmc21     20    14.07       0.0
P1        40    13.99       0.2
P1        40    13.99       0.2
P1        60    14.09       0.2
P1        60    14.09       0.2
Pc        40    14.08       0.3
Pc        40    14.08       0.3
P-1       20    13.27       0.8
P21       20    14.00       0.9
P21       20    13.32       0.9
P1        10    13.36       1.2
P1        10    13.37       1.2

The lowest of them:
Pmc21; a 6.970, b 4.480, c 9.011, α 90.0, β 90.0, γ 90.0
Na 2a 0.000 0.448 0.471
B 2a 0.000 0.011 0.720
Sb 2b 0.500 0.609 0.270
F 2b 0.500 0.971 0.819
F 4c 0.310 0.454 0.921
F 2a 0.000 0.704 0.695
F 2a 0.000 0.942 0.372
F 4c 0.162 0.140 0.656
Na has 8 F at 2.25–2.58 Å; B has 4 F at 1.39–1.40 Å; Sb has 3 F at 1.91–1.93 Å.

The lowest states of the two searches for NaB2SbF10, in the potential:
group  atoms  Å³/atom  meV/atom
P-1       28    12.62       0.0
P-1       28    12.81       1.2
P1        28    13.20       1.6
P1        28    13.20       1.6
C2        14    13.01       2.0
C2        14    13.00       2.0
P1        28    13.27       2.2
P1        56    13.25       2.2
P1        28    13.06       2.2
P1        28    13.04       2.3
P1        14    13.20       2.3
P1        14    13.20       2.3

The lowest of them:
P-1; a 6.625, b 6.808, c 8.142, α 91.4, β 98.7, γ 102.9
Na 2i 0.265 0.625 0.928
B 2i 0.293 0.337 0.266
B 2i 0.657 0.885 0.223
Sb 2i 0.860 0.252 0.613
F 2i 0.820 0.629 0.883
F 2i 0.184 0.182 0.344
F 2i 0.135 0.758 0.155
F 2i 0.921 0.503 0.338
F 2i 0.426 0.293 0.873
F 2i 0.525 0.916 0.334
F 2i 0.150 0.133 0.674
F 2i 0.679 0.476 0.624
F 2i 0.705 0.047 0.128
F 2i 0.490 0.317 0.252
Na has 6 F at 2.27–2.39 Å; B has 4 F at 1.36–1.50 Å; Sb has 4 F at 1.89–2.24 Å.

The lowest states of the two searches for NaB3Sb2F16, in the potential:
group  atoms  Å³/atom  meV/atom
P1        44    13.28       0.0
P1        22    13.48       0.5
P1        44    13.36       2.1
P1        22    13.30       2.3
P1        44    13.38       2.7
P1        44    13.43       2.9
P1        44    13.25       3.1
P1        44    13.28       3.5
P1        22    13.70       3.7
P1        22    13.63       4.3
P1        44    13.54       4.5
P1        44    13.34       4.8

The lowest of them:
P1; a 7.775, b 8.144, c 10.036, α 85.5, β 88.4, γ 67.2
Na 0.250 0.651 0.736
Na 0.713 0.187 0.745
B 0.869 0.539 0.687
B 0.980 0.932 0.486
B 0.248 0.453 0.066
B 0.368 0.036 0.680
B 0.497 0.433 0.467
B 0.756 0.941 0.063
Sb 0.071 0.299 0.346
Sb 0.641 0.535 0.990
Sb 0.570 0.821 0.353
Sb 0.140 0.035 0.978
F 0.763 0.605 0.813
F 0.060 0.921 0.848
F 0.479 0.402 0.604
F 0.077 0.033 0.408
F 0.114 0.770 0.526
F 0.787 0.671 0.589
F 0.049 0.515 0.713
F 0.350 0.427 0.399
F 0.131 0.482 0.182
F 0.785 0.625 0.300
F 0.955 0.260 0.194
F 0.852 0.383 0.664
F 0.780 0.774 0.027
F 0.172 0.592 0.972
F 0.423 0.450 0.108
F 0.925 0.245 0.924
F 0.263 0.110 0.802
F 0.543 0.435 0.860
F 0.898 0.028 0.592
F 0.486 0.619 0.451
F 0.667 0.327 0.419
F 0.278 0.153 0.575
F 0.545 0.028 0.697
F 0.853 0.918 0.400
F 0.646 0.979 0.180
F 0.304 0.141 0.282
F 0.446 0.777 0.206
F 0.365 0.870 0.669
F 0.271 0.292 0.019
F 0.674 0.071 0.964
F 0.932 0.944 0.097
F 0.437 0.754 0.937
Na has 6 or 7 F at 2.20–2.56 Å; B has 4 F at 1.37–1.51 Å; Sb has 3 or 4 F at 1.90–2.28 Å.
